# Phonons of AlF3 in DFT: Er3Al4O4F13

Calculated with VASP (r²SCAN+rVV10) and phonopy.

## The displacements

| Run | Atom | Displacement (Å) | Energy above the undisplaced cell (meV) | Restoring force over displacement (eV/Å²) | Electronic steps |
| --- | --- | --- | --- | --- | --- |
| 1 | F 1 | 0.0000 0.0111 −0.0166 | 1.19 | 5.325 | 10 |
| 2 | F 1 | −0.0177 0.0051 −0.0077 | 1.47 | 6.495 | 10 |
| 3 | F 1 | −0.0044 0.0179 0.0077 | 4.54 | 22.137 | 10 |
| 4 | F 13 | 0.0000 0.0111 −0.0166 | 3.10 | 14.864 | 10 |
| 5 | F 13 | −0.0177 0.0051 −0.0077 | 4.61 | 22.104 | 10 |
| 6 | F 13 | −0.0044 0.0179 0.0077 | 1.61 | 7.440 | 10 |
| 7 | F 25 | 0.0000 0.0111 −0.0166 | 3.19 | 15.389 | 10 |
| 8 | F 25 | −0.0177 0.0051 −0.0077 | 1.71 | 7.503 | 10 |
| 9 | F 25 | −0.0044 0.0179 0.0077 | 1.48 | 6.499 | 10 |
| 10 | Al 73 | 0.0000 0.0111 −0.0166 | 5.14 | 25.085 | 10 |
| 11 | Al 73 | −0.0177 0.0051 −0.0077 | 5.13 | 25.059 | 10 |
| 12 | Al 73 | −0.0044 0.0179 0.0077 | 5.14 | 25.113 | 10 |
| 13 | Al 85 | 0.0000 0.0111 −0.0166 | 5.14 | 25.082 | 10 |
| 14 | Al 85 | −0.0177 0.0051 −0.0077 | 5.13 | 25.037 | 10 |
| 15 | Al 85 | −0.0044 0.0179 0.0077 | 5.14 | 25.090 | 10 |
| 16 | F 1 | 0.0000 −0.0111 0.0166 | 1.20 | 5.323 | 10 |
| 17 | F 1 | 0.0177 −0.0051 0.0077 | 1.40 | 6.541 | 10 |
| 18 | F 1 | 0.0044 −0.0179 −0.0077 | 4.46 | 21.705 | 10 |
| 19 | F 13 | 0.0000 −0.0111 0.0166 | 3.19 | 15.365 | 10 |
| 20 | F 13 | 0.0177 −0.0051 0.0077 | 4.39 | 21.673 | 10 |
| 21 | F 13 | 0.0044 −0.0179 −0.0077 | 1.64 | 7.496 | 10 |
| 22 | F 25 | 0.0000 −0.0111 0.0166 | 3.11 | 14.845 | 10 |
| 23 | F 25 | 0.0177 −0.0051 0.0077 | 1.54 | 7.440 | 10 |
| 24 | F 25 | 0.0044 −0.0179 −0.0077 | 1.39 | 6.541 | 10 |
| 25 | Al 73 | 0.0000 −0.0111 0.0166 | 5.14 | 25.085 | 10 |
| 26 | Al 73 | 0.0177 −0.0051 0.0077 | 5.13 | 25.059 | 10 |
| 27 | Al 73 | 0.0044 −0.0179 −0.0077 | 5.14 | 25.113 | 10 |
| 28 | Al 85 | 0.0000 −0.0111 0.0166 | 5.14 | 25.083 | 10 |
| 29 | Al 85 | 0.0177 −0.0051 0.0077 | 5.13 | 25.037 | 10 |
| 30 | Al 85 | 0.0044 −0.0179 −0.0077 | 5.14 | 25.088 | 10 |

## The run that the report quotes

```
DAV:   4    -0.737814422110E+03    0.11002E-02   -0.25816E-02  1128   0.788E-01    0.863E-01
DAV:   5    -0.737815039956E+03   -0.61785E-03   -0.34896E-03  1120   0.158E-01    0.938E-02
DAV:   6    -0.737815058685E+03   -0.18729E-04   -0.30453E-04  1144   0.700E-02    0.407E-02
DAV:   7    -0.737815136935E+03   -0.78249E-04   -0.81864E-05  1128   0.427E-02    0.169E-02
DAV:   8    -0.737815113110E+03    0.23825E-04   -0.10655E-06   576   0.538E-03    0.679E-03
DAV:   9    -0.737815097928E+03    0.15182E-04   -0.62753E-07   520   0.330E-03    0.716E-04
DAV:  10    -0.737815095709E+03    0.22184E-05   -0.32778E-07   496   0.357E-03
   1 F= -.73781510E+03 E0= -.73781510E+03  d E =-.174227E-11
```

```
  FREE ENERGIE OF THE ION-ELECTRON SYSTEM (eV)
  ---------------------------------------------------
  free  energy   TOTEN  =      -737.81509571 eV

  energy  without entropy=     -737.81509571  energy(sigma->0) =     -737.81509571
 POSITION                                       TOTAL-FORCE (eV/Angst)
 -----------------------------------------------------------------------------------
     -1.91897      2.77319     -1.04055         0.006092      0.008318      0.000893
     -4.32063      6.93298     -1.04055         0.003493     -0.006567     -0.003341
     -6.72228     11.09276     -1.04055         0.003569      0.002611      0.001328
     -6.72228      5.54638     -5.20276         0.003680      0.004470      0.003403
     -9.12393      9.70617     -5.20276         0.004656     -0.010778     -0.007190
    -11.52559     13.86595     -5.20276        -0.042893      0.109261      0.073134
     -1.91897      5.54638     -5.20276         0.009509     -0.001694      0.005554
     -4.32063      9.70617     -5.20276         0.002636     -0.003969     -0.004274
     -6.72228     13.86595     -5.20276         0.004860      0.001555      0.000980
     -6.72228      8.31957     -9.36497         0.000893      0.000893      0.002683
     -9.12393     12.47936     -9.36497         0.004820     -0.004191     -0.004336
    -11.52559     11.09276     -1.04055         0.003631      0.001504      0.002202
     -3.36114      2.49791     -3.12166         0.004868      0.008564      0.000633
     -5.76279      6.65769     -3.12166         0.005701      0.001990     -0.000387
     -8.16445     10.81748     -3.12166         0.007092      0.000471      0.000425
     -8.16445      5.27110     -7.28386        -0.011899      0.032758      0.003076
     -0.95949      6.65769     -3.12166         0.013025     -0.013816      0.001861
     -3.36114     10.81748     -3.12166        -0.007214      0.003911     -0.014675
     -3.36114      5.27110     -7.28386         0.007836      0.003830      0.003287
     -5.76279      9.43088     -7.28386         0.002520      0.001864     -0.000990
     -8.16445     13.59067     -7.28386         0.008157      0.001992     -0.000413
     -8.16445      8.04429    -11.44607         0.005502      0.003201      0.004792
     -0.95949      3.88450      1.04055         0.005294      0.003112     -0.002679
     -3.36114      8.04429      1.04055         0.005745     -0.000864      0.002535
     -3.36114     11.36805      1.04055         0.009289      0.043937     -0.003197
     -3.36114      5.82167     -3.12166         0.010443     -0.005215     -0.002716
     -5.76279      9.98145     -3.12166         0.002530     -0.003573     -0.001657
     -8.16445     14.14124     -3.12166         0.008002     -0.000035      0.000220
     -8.16445      8.59486     -7.28386        -0.008525     -0.016342      0.001924
    -10.56610     12.75464     -7.28386         0.013979     -0.006484     -0.015285
     -3.36114     14.14124     -3.12166         0.004584     -0.001185      0.003739
     -3.36114      8.59486     -7.28386         0.006292     -0.002620     -0.002301
     -5.76279     12.75464     -7.28386         0.004462     -0.004492     -0.000858
     -8.16445     11.36805      1.04055         0.005907     -0.000158      0.000062
     -8.16445      5.82167     -3.12166         0.004813     -0.002124     -0.002286
    -10.56610      9.98145     -3.12166         0.005909     -0.006337     -0.000972
     -0.48268      4.15979     -3.12166        -0.057656      0.129468      0.089568
     -2.88433      8.31957     -3.12166        -0.003085     -0.010986     -0.006876
     -5.28599     12.47936     -3.12166        -0.004099      0.003941      0.003432
     -5.28599      6.93298     -7.28386        -0.004154      0.002260      0.001547
     -7.68764     11.09276     -7.28386        -0.004277     -0.006813     -0.003060
    -10.08929     15.25255     -7.28386        -0.001643      0.007744      0.000974
     -0.48268      6.93298     -7.28386        -0.004104      0.001155      0.002448
     -2.88433      5.54638      1.04055        -0.002945     -0.004410     -0.004074
     -5.28599      9.70617      1.04055        -0.006908      0.000332      0.002754
     -5.28599      4.15979     -3.12166        -0.002867      0.001205      0.001201
     -7.68764      8.31957     -3.12166        -0.005111     -0.004182     -0.004004
    -10.08929     12.47936     -3.12166         0.001692     -0.002224      0.005549
     -8.64713      7.20826     -5.20276        -0.018626     -0.001885     -0.015572
    -11.04878     11.36805     -5.20276         0.001707     -0.019667      0.001080
     -3.84382     12.75464     -1.04055        -0.021401      0.026365      0.003409
     -3.84382      7.20826     -5.20276        -0.004186     -0.005380     -0.000290
     -6.24547     11.36805     -5.20276        -0.005580     -0.003902     -0.001197
     -8.64713     15.52783     -5.20276        -0.006296      0.002620     -0.000160
     -8.64713      9.98145     -9.36497        -0.005559     -0.006722      0.001836
    -11.04878     14.14124     -9.36497        -0.005966     -0.002786     -0.003465
     -3.84382      9.98145      3.12166        -0.005779     -0.002767      0.004072
     -3.84382      4.43507     -1.04055        -0.003132     -0.003840     -0.001160
     -6.24547      8.59486     -1.04055        -0.008719     -0.004034     -0.001786
     -8.64713     12.75464     -1.04055        -0.003409     -0.002085      0.002490
     -1.44217      5.27110     -1.04055         0.003218     -0.001368     -0.013405
     -3.84382      9.43088     -1.04055        -0.019158     -0.011266      0.003647
     -3.84382      3.88450     -5.20276        -0.002868      0.004952      0.002040
     -6.24547      8.04429     -5.20276        -0.008259      0.001530      0.000249
     -8.64713     12.20407     -5.20276        -0.000426     -0.000307     -0.000933
     -8.64713      6.65769     -9.36497        -0.001838      0.047670     -0.001086
     -1.44217      8.04429     -5.20276        -0.004883     -0.001262      0.000976
     -3.84382     12.20407     -5.20276        -0.006005      0.002759     -0.000525
     -3.84382      6.65769     -9.36497        -0.004901      0.004805      0.001872
     -6.24547      5.27110     -1.04055        -0.006304      0.000612      0.001057
     -8.64713      9.43088     -1.04055        -0.004514      0.002290     -0.000535
     -8.64713      3.88450     -5.20276        -0.006211      0.003678      0.005610
     -0.00443      2.79111     -4.15452         0.110835     -0.449347     -0.195124
     -2.40165      6.93298     -4.16221        -0.013147      0.020595      0.000319
     -4.80331     11.09276     -4.16221         0.010071     -0.001437      0.007970
     -4.80331      5.54638     -8.32442        -0.004646     -0.006257     -0.003868
     -7.20496      9.70617     -8.32442         0.010066      0.013281     -0.004415
     -9.60661     13.86595     -8.32442        -0.008336     -0.000967      0.012799
      0.00000      0.00000      0.00000         0.000672     -0.002958     -0.010939
     -2.40165      4.15979      0.00000        -0.008373     -0.001052      0.012854
     -4.80331      8.31957     -0.00000         0.009929      0.013264     -0.004273
     -4.80331      2.77319     -4.16221        -0.004582     -0.006266     -0.003876
     -7.20496      6.93298     -4.16221         0.010160     -0.001552      0.007976
     -9.60661     11.09276     -4.16221        -0.013036      0.020530      0.000414
     -9.60661      8.31957     -6.24331         0.014971      0.066449      0.052758
     -2.40165      9.70617     -2.08110         0.014987      0.065762      0.052101
     -2.40165      4.15979     -6.24331        -0.010615     -0.008101     -0.018407
     -4.80331      8.31957     -6.24331         0.002588      0.002499      0.002479
     -7.20496     12.47936     -6.24331        -0.004398      0.005293      0.003481
     -7.20496      6.93298    -10.40552         0.010334     -0.015937     -0.012794
     -9.60661     11.09276    -10.40552        -0.000208      0.005338      0.001558
     -2.40165      6.93298      2.08110        -0.000235      0.005383      0.001687
     -2.40165      1.38660     -2.08110         0.010669     -0.015917     -0.013067
     -4.80331      5.54638     -2.08110        -0.004458      0.005218      0.003412
     -7.20496      9.70617     -2.08110         0.002581      0.002562      0.002581
     -7.20496      4.15979     -6.24331        -0.010841     -0.007683     -0.018483
 -----------------------------------------------------------------------------------
    total drift:                               -0.000030     -0.000123     -0.000028
```

## Frequencies at the wave vectors that the supercell holds, in THz

(−0.333, −0.333, 0.333): 3.27 3.36 4.70 5.83 6.03 7.58 7.85 8.47 8.57 9.10 9.36 9.94 10.49 10.84 11.75 14.82 15.92 17.40 17.67 18.08 19.72 19.83 21.10 22.01

(0.083, 0.333, 0.167): 4.06 4.54 5.07 5.88 6.07 7.61 7.94 8.36 8.61 9.08 9.19 9.57 10.52 11.11 11.71 14.88 16.32 16.69 17.75 18.80 18.99 19.69 21.34 21.86

(−0.167, 0.333, −0.333): 4.13 4.65 5.04 5.46 5.86 6.78 7.53 8.28 8.62 9.72 10.31 10.47 10.88 12.31 13.03 13.17 14.84 16.04 17.82 18.20 18.31 19.47 22.04 22.90

(0.500, 0.000, 0.000): 4.42 4.43 5.30 5.30 6.22 6.22 8.46 8.46 9.33 9.34 10.05 10.05 12.51 12.51 13.08 13.08 14.57 14.57 18.24 18.25 18.28 18.29 22.85 22.86

(0.250, 0.000, 0.500): 4.50 4.76 5.47 5.76 5.99 7.26 8.01 8.66 8.72 8.95 9.16 9.84 10.76 11.38 11.57 14.94 16.09 16.31 17.46 18.74 18.94 19.36 21.79 22.15

(0.417, −0.333, −0.167): 4.73 4.90 5.22 5.65 6.48 6.62 7.62 7.79 9.01 9.14 10.10 10.34 10.71 11.11 12.54 13.90 16.01 16.20 17.73 18.31 19.05 19.12 22.00 22.15

Further known sources of error: the phonons' missing dipole–dipole term.
